# More states and competing phases in DFT: Y12ZnSn4

DFT here is VASP in r²SCAN+rVV10.

S19, as DFT relaxed it:
P1; a 8.115, b 8.551, c 15.854, α 100.6, β 95.5, γ 112.7
Y 0.012 0.482 0.322
Y 0.407 0.296 0.591
Y 0.174 0.076 0.834
Y 0.003 0.179 0.648
Y 0.963 0.363 0.877
Y 0.230 0.938 0.413
Y 0.526 0.036 0.730
Y 0.366 0.456 0.020
Y 0.712 0.639 0.241
Y 0.851 0.658 0.041
Y 0.254 0.750 0.185
Y 0.826 0.827 0.470
Y 0.503 0.475 0.818
Y 0.907 0.288 0.092
Y 0.686 0.079 0.329
Y 0.487 0.179 0.145
Y 0.475 0.369 0.376
Y 0.726 0.935 0.915
Y 0.042 0.037 0.229
Y 0.879 0.464 0.523
Y 0.205 0.639 0.740
Y 0.343 0.661 0.542
Y 0.757 0.754 0.683
Y 0.308 0.827 0.971
Zn 0.132 0.876 0.621
Zn 0.107 0.057 0.031
Sn 0.578 0.234 0.943
Sn 0.443 0.716 0.360
Sn 0.781 0.398 0.703
Sn 0.639 0.881 0.118
Sn 0.613 0.057 0.533
Sn 0.090 0.239 0.441
Sn 0.933 0.713 0.860
Sn 0.282 0.400 0.201
Y has 10 to 13 neighbours at 3.04–4.18 Å; Zn has 8 or 10 neighbours at 3.09–3.57 Å; Sn has 8 to 10 neighbours at 3.04–3.51 Å.

The relaxation of S19 on the coarser k-mesh, printed by the script:
step   energy/eV  volume/Å³  force/(eV/Å)  pressure/GPa  cycles
   1  -710.52714    967.331        0.1801         0.926      28
   2  -710.55667    986.803        0.1855        -0.229      20
   3  -710.60656    981.357        0.0443         -0.03      19
   4  -710.60833    980.578        0.0133         0.053      19

VASP's OSZICAR for S19, on the final 5×5×2 k-mesh:
       N       E                     dE             d eps       ncg     rms          rms(c)
DAV:   1    -0.711207744931E+03   -0.71121E+03   -0.14146E+01 23600   0.275E+01    0.653E+00
DAV:   2    -0.712372682298E+03   -0.11649E+01   -0.79573E+00 23864   0.281E+01    0.139E+01
DAV:   3    -0.710579372466E+03    0.17933E+01   -0.31561E+00 24600   0.109E+01    0.448E+00
DAV:   4    -0.710697404623E+03   -0.11803E+00   -0.51036E-01 24672   0.419E+00    0.558E+00
DAV:   5    -0.710715223590E+03   -0.17819E-01   -0.12836E-01 24856   0.255E+00    0.632E+00
DAV:   6    -0.710727692898E+03   -0.12469E-01   -0.52303E-02 24856   0.136E+00    0.625E+00
DAV:   7    -0.710732285548E+03   -0.45926E-02   -0.37327E-02 23432   0.288E+00    0.418E+00
DAV:   8    -0.710697806518E+03    0.34479E-01   -0.38040E-01 22864   0.402E+00    0.650E+00
DAV:   9    -0.710686435508E+03    0.11371E-01   -0.90347E-02 23816   0.230E+00    0.441E+00
DAV:  10    -0.710689689651E+03   -0.32541E-02   -0.13708E-02 24480   0.881E-01    0.377E+00
DAV:  11    -0.710688724820E+03    0.96483E-03   -0.71696E-03 23760   0.894E-01    0.265E+00
DAV:  12    -0.710690245177E+03   -0.15204E-02   -0.15129E-02 23840   0.163E+00    0.112E+00
DAV:  13    -0.710691308585E+03   -0.10634E-02   -0.47612E-03 24520   0.481E-01    0.105E+00
DAV:  14    -0.710691303527E+03    0.50580E-05   -0.76776E-04 24200   0.279E-01    0.110E+00
DAV:  15    -0.710691481015E+03   -0.17749E-03   -0.68632E-04 17856   0.430E-01    0.925E-01
DAV:  16    -0.710691398825E+03    0.82191E-04   -0.28652E-04 17368   0.299E-01    0.793E-01
DAV:  17    -0.710691903240E+03   -0.50442E-03   -0.88875E-03 23296   0.861E-01    0.657E-01
DAV:  18    -0.710691800135E+03    0.10310E-03   -0.20643E-03 24312   0.456E-01    0.604E-01
DAV:  19    -0.710691806614E+03   -0.64792E-05   -0.27354E-04 18632   0.121E-01    0.594E-01
DAV:  20    -0.710691824434E+03   -0.17819E-04   -0.58427E-05 12600   0.736E-02    0.598E-01
DAV:  21    -0.710691842000E+03   -0.17566E-04   -0.15359E-05  9568   0.902E-02    0.594E-01
DAV:  22    -0.710691443690E+03    0.39831E-03   -0.87729E-04 17800   0.539E-01    0.396E-01
DAV:  23    -0.710691416920E+03    0.26770E-04   -0.11262E-03 22208   0.219E-01    0.286E-01
DAV:  24    -0.710691395517E+03    0.21404E-04   -0.18262E-04 19624   0.143E-01    0.296E-01
DAV:  25    -0.710691371359E+03    0.24158E-04   -0.26003E-05 11376   0.218E-01    0.250E-01
DAV:  26    -0.710691392783E+03   -0.21424E-04   -0.86115E-04 16104   0.838E-01    0.101E-01
DAV:  27    -0.710691398560E+03   -0.57772E-05   -0.41231E-04 20152   0.150E-01    0.976E-02
DAV:  28    -0.710691389750E+03    0.88101E-05   -0.77750E-06  9272   0.833E-02
   1 F= -.71069139E+03 E0= -.71062148E+03  d E =-.139814E+00

S20, as DFT relaxed it:
Cm; a 14.035, b 9.758, c 15.719, α 90.0, β 114.2, γ 90.0
Y 4b 0.195 0.322 0.139
Y 4b 0.314 0.180 0.863
Y 4b 0.314 0.675 0.372
Y 4b 0.186 0.176 0.629
Y 4b 0.925 0.811 0.634
Y 4b 0.578 0.809 0.863
Y 4b 0.570 0.686 0.361
Y 4b 0.929 0.308 0.136
Y 2a 0.197 0.500 0.507
Y 2a 0.703 0.500 0.005
Y 2a 0.308 0.500 0.001
Y 2a 0.298 0.000 0.489
Y 2a 0.113 0.000 0.194
Y 2a 0.617 0.000 0.694
Y 2a 0.387 0.500 0.805
Y 2a 0.884 0.500 0.303
Zn 2a 0.398 0.500 0.222
Zn 2a 0.001 0.000 0.493
Sn 4b 0.999 0.658 0.500
Sn 2a 0.104 0.000 0.778
Sn 2a 0.105 0.500 0.284
Sn 2a 0.397 0.000 0.714
Sn 4b 0.505 0.657 0.999
Sn 2a 0.505 0.000 0.000
Y has 11 to 13 neighbours at 3.03–4.11 Å; Zn has 8 or 10 neighbours at 3.06–3.49 Å; Sn has 8 to 10 neighbours at 3.03–3.49 Å.

The relaxation of S20 on the coarser k-mesh, printed by the script:
step   energy/eV  volume/Å³  force/(eV/Å)  pressure/GPa  cycles
   1   -710.5592    967.627         0.177         0.904      35
   2  -710.58635    987.103        0.1717        -0.227      20
   3  -710.58635    987.103        0.1697        -0.238      19
   4  -710.55883    967.488        0.1731         0.902      16
   5  -710.63664    981.479         0.077        -0.006      17
   6  -710.64314    981.384        0.0197         0.019      17

VASP's OSZICAR for S20, on the final 5×5×3 k-mesh:
       N       E                     dE             d eps       ncg     rms          rms(c)
DAV:   1    -0.711559669092E+03   -0.71156E+03   -0.14308E+01 32928   0.247E+01    0.795E+00
DAV:   2    -0.712107887462E+03   -0.54822E+00   -0.15682E+01 34920   0.201E+01    0.124E+01
DAV:   3    -0.710627679412E+03    0.14802E+01   -0.53818E+00 36480   0.974E+00    0.517E+00
DAV:   4    -0.710731295030E+03   -0.10362E+00   -0.38576E-01 35868   0.295E+00    0.648E+00
DAV:   5    -0.710736431492E+03   -0.51365E-02   -0.94673E-02 36156   0.295E+00    0.700E+00
DAV:   6    -0.710752573316E+03   -0.16142E-01   -0.18116E-01 36252   0.298E+00    0.849E+00
DAV:   7    -0.710752733062E+03   -0.15975E-03   -0.19270E-01 34320   0.296E+00    0.981E+00
DAV:   8    -0.710777345097E+03   -0.24612E-01   -0.70900E-02 35460   0.132E+00    0.111E+01
DAV:   9    -0.710773588495E+03    0.37566E-02   -0.12509E-02 36480   0.751E-01    0.114E+01
DAV:  10    -0.710774647725E+03   -0.10592E-02   -0.34830E-03 36480   0.352E-01    0.117E+01
DAV:  11    -0.710776870313E+03   -0.22226E-02   -0.39875E-03 36480   0.399E-01    0.128E+01
DAV:  12    -0.710780984651E+03   -0.41143E-02   -0.22337E-03 36456   0.318E-01    0.134E+01
DAV:  13    -0.710777930170E+03    0.30545E-02   -0.67892E-04 35040   0.170E-01    0.131E+01
DAV:  14    -0.710778088969E+03   -0.15880E-03   -0.96654E-05 19344   0.750E-02    0.131E+01
DAV:  15    -0.710778174983E+03   -0.86014E-04   -0.32843E-05 15816   0.492E-02    0.131E+01
DAV:  16    -0.710778905433E+03   -0.73045E-03   -0.21095E-05 14592   0.483E-02    0.131E+01
DAV:  17    -0.710784973029E+03   -0.60676E-02   -0.83863E-04 30780   0.167E-01    0.136E+01
DAV:  18    -0.710766004620E+03    0.18968E-01   -0.73631E-03 32688   0.564E-01    0.118E+01
DAV:  19    -0.710738133537E+03    0.27871E-01   -0.40162E-02 32916   0.115E+00    0.830E+00
DAV:  20    -0.710727448851E+03    0.10685E-01   -0.40238E-02 33984   0.124E+00    0.506E+00
DAV:  21    -0.710730256048E+03   -0.28072E-02   -0.84314E-03 36456   0.498E-01    0.488E+00
DAV:  22    -0.710730237135E+03    0.18913E-04   -0.15853E-03 36324   0.269E-01    0.489E+00
DAV:  23    -0.710729884887E+03    0.35225E-03   -0.59256E-04 26832   0.144E-01    0.475E+00
DAV:  24    -0.710729517875E+03    0.36701E-03   -0.31016E-04 25512   0.129E-01    0.460E+00
DAV:  25    -0.710724896182E+03    0.46217E-02   -0.15236E-02 32208   0.900E-01    0.234E+00
DAV:  26    -0.710725459297E+03   -0.56312E-03   -0.82068E-03 35724   0.575E-01    0.138E+00
DAV:  27    -0.710725734010E+03   -0.27471E-03   -0.15912E-03 36444   0.277E-01    0.127E+00
DAV:  28    -0.710725868845E+03   -0.13484E-03   -0.49972E-04 33396   0.150E-01    0.122E+00
DAV:  29    -0.710725926907E+03   -0.58061E-04   -0.22717E-04 26544   0.162E-01    0.119E+00
DAV:  30    -0.710725830647E+03    0.96260E-04   -0.55720E-04 33264   0.250E-01    0.127E+00
DAV:  31    -0.710726017250E+03   -0.18660E-03   -0.40076E-04 36132   0.130E-01    0.120E+00
DAV:  32    -0.710726230109E+03   -0.21286E-03   -0.14196E-04 23688   0.101E-01    0.108E+00
DAV:  33    -0.710726287353E+03   -0.57244E-04   -0.35711E-04 31236   0.101E-01    0.105E+00
DAV:  34    -0.710726418887E+03   -0.13153E-03   -0.15554E-04 25080   0.214E-01    0.875E-01
DAV:  35    -0.710726544462E+03   -0.12557E-03   -0.87023E-04 34212   0.363E-01    0.572E-01
DAV:  36    -0.710726616261E+03   -0.71799E-04   -0.23977E-04 28260   0.143E-01    0.464E-01
DAV:  37    -0.710726624957E+03   -0.86959E-05   -0.68257E-05 18924   0.728E-02
   1 F= -.71072662E+03 E0= -.71066115E+03  d E =-.130956E+00

S22, as DFT relaxed it:
Cm; a 14.148, b 20.725, c 8.488, α 90.0, β 126.9, γ 90.0
Y 2a 0.362 0.000 0.613
Y 4b 0.008 0.785 0.762
Y 4b 0.486 0.714 0.231
Y 4b 0.243 0.747 0.723
Y 2a 0.660 0.000 0.913
Y 4b 0.148 0.916 0.635
Y 4b 0.747 0.754 0.265
Y 4b 0.003 0.623 0.486
Y 4b 0.649 0.584 0.160
Y 4b 0.503 0.875 0.020
Y 4b 0.851 0.915 0.369
Y 4b 0.351 0.585 0.832
Y 2a 0.344 0.000 0.091
Y 2a 0.641 0.000 0.388
Zn 4b 0.692 0.852 0.441
Sn 4b 0.821 0.649 0.570
Sn 4b 0.293 0.844 0.042
Sn 2a 0.979 0.000 0.228
Sn 4b 0.196 0.652 0.945
Sn 2a 0.020 0.000 0.770
Y has 11 to 15 neighbours at 2.89–4.32 Å; Zn has 7 neighbours at 2.89–3.11 Å; Sn has 8 or 9 neighbours at 3.04–3.67 Å.

The relaxation of S22 on the coarser k-mesh, printed by the script:
step   energy/eV  volume/Å³  force/(eV/Å)  pressure/GPa  cycles
   1  -710.70872    980.996        0.1515         0.874      17
   2  -710.73755   1000.738        0.1485        -0.242      19
   3  -710.74537    996.174        0.2396          0.01      17
   4  -710.76091    993.404        0.1641         0.095      18
   5  -710.76638    992.064        0.1568         0.187      17
   6  -710.77701     997.48        0.0931        -0.085      18
   7  -710.78461    995.613        0.0155        -0.014      17

VASP's OSZICAR for S22, on the final 4×4×3 k-mesh:
       N       E                     dE             d eps       ncg     rms          rms(c)
DAV:   1    -0.710959589860E+03   -0.71096E+03   -0.10742E+01 21300   0.172E+01    0.490E+00
DAV:   2    -0.710833919421E+03    0.12567E+00   -0.18266E+00 23068   0.149E+01    0.504E+00
DAV:   3    -0.710853848853E+03   -0.19929E-01   -0.53710E-01 23900   0.470E+00    0.448E+00
DAV:   4    -0.710863768262E+03   -0.99194E-02   -0.12216E-01 23900   0.253E+00    0.392E+00
DAV:   5    -0.710876194099E+03   -0.12426E-01   -0.16179E-01 23684   0.203E+00    0.126E+00
DAV:   6    -0.710873820547E+03    0.23736E-02   -0.32890E-02 23892   0.149E+00    0.369E-01
DAV:   7    -0.710874297962E+03   -0.47741E-03   -0.86827E-03 23548   0.520E-01    0.160E-01
DAV:   8    -0.710874508295E+03   -0.21033E-03   -0.33183E-03 23548   0.446E-01    0.657E-02
DAV:   9    -0.710874629943E+03   -0.12165E-03   -0.13891E-03 22212   0.181E-01    0.454E-02
DAV:  10    -0.710874659577E+03   -0.29635E-04   -0.56395E-04 15444   0.149E-01    0.253E-02
DAV:  11    -0.710874652257E+03    0.73201E-05   -0.27194E-04 13252   0.876E-02    0.130E-02
DAV:  12    -0.710874658765E+03   -0.65083E-05   -0.13093E-04 11980   0.849E-02    0.642E-03
DAV:  13    -0.710874663867E+03   -0.51016E-05   -0.62655E-05 10148   0.569E-02
   1 F= -.71087466E+03 E0= -.71079321E+03  d E =-.162903E+00

S23, as DFT relaxed it:
P1; a 9.393, b 11.209, c 11.358, α 79.9, β 65.6, γ 65.4
Y 0.001 0.009 0.509
Y 0.492 0.017 0.508
Y 0.435 0.824 0.315
Y 0.920 0.522 0.265
Y 0.048 0.212 0.706
Y 0.552 0.215 0.699
Y 0.242 0.219 0.312
Y 0.749 0.212 0.311
Y 0.743 0.824 0.706
Y 0.172 0.522 0.748
Y 0.496 0.522 0.488
Y 0.984 0.523 0.538
Y 0.002 0.002 0.009
Y 0.483 0.043 0.007
Y 0.834 0.759 0.009
Y 0.296 0.422 0.003
Y 0.069 0.275 0.013
Y 0.304 0.527 0.268
Y 0.580 0.517 0.747
Y 0.805 0.518 0.888
Y 0.658 0.276 0.016
Y 0.939 0.824 0.319
Y 0.245 0.818 0.701
Y 0.411 0.759 0.012
Zn 0.129 0.697 0.059
Zn 0.146 0.717 0.508
Sn 0.656 0.526 0.178
Sn 0.644 0.719 0.507
Sn 0.845 0.016 0.809
Sn 0.148 0.015 0.209
Sn 0.348 0.316 0.504
Sn 0.848 0.316 0.504
Sn 0.644 0.016 0.209
Sn 0.345 0.015 0.809
Y has 7 to 15 neighbours at 2.82–4.35 Å; Zn has 7 or 9 neighbours at 2.82–3.32 Å; Sn has 9 neighbours at 3.00–3.60 Å.

The relaxation of S23 on the coarser k-mesh, printed by the script:
step   energy/eV  volume/Å³  force/(eV/Å)  pressure/GPa  cycles
   1  -710.54007    973.786         0.258         0.933      16
   2  -710.58435     993.39        0.2425        -0.145      19
   3  -710.65387    990.808        0.0443        -0.039      19
   4  -710.65762    990.088        0.0095          0.01      18

VASP's OSZICAR for S23, on the final 4×4×3 k-mesh:
       N       E                     dE             d eps       ncg     rms          rms(c)
DAV:   1    -0.717154250437E+03   -0.71715E+03   -0.33149E+01 24008   0.277E+01    0.214E+01
DAV:   2    -0.712706273719E+03    0.44480E+01   -0.26953E+01 23344   0.345E+01    0.229E+01
DAV:   3    -0.710677628457E+03    0.20286E+01   -0.62889E+00 24352   0.156E+01    0.748E+00
DAV:   4    -0.710769681354E+03   -0.92053E-01   -0.91291E-01 24768   0.471E+00    0.739E+00
DAV:   5    -0.710763634754E+03    0.60466E-02   -0.16553E-01 24856   0.323E+00    0.582E+00
DAV:   6    -0.710732764934E+03    0.30870E-01   -0.16286E-01 24120   0.212E+00    0.202E+00
DAV:   7    -0.710728286810E+03    0.44781E-02   -0.10504E-01 24816   0.170E+00    0.643E-01
DAV:   8    -0.710729416821E+03   -0.11300E-02   -0.24374E-02 24856   0.975E-01    0.443E-01
DAV:   9    -0.710729827169E+03   -0.41035E-03   -0.62323E-03 24472   0.536E-01    0.262E-01
DAV:  10    -0.710730102857E+03   -0.27569E-03   -0.30446E-03 24184   0.339E-01    0.155E-01
DAV:  11    -0.710730167091E+03   -0.64234E-04   -0.10780E-03 22920   0.238E-01    0.132E-01
DAV:  12    -0.710730205584E+03   -0.38493E-04   -0.35870E-04 16552   0.117E-01    0.783E-02
DAV:  13    -0.710730222153E+03   -0.16569E-04   -0.17262E-04 14640   0.107E-01    0.431E-02
DAV:  14    -0.710730215561E+03    0.65924E-05   -0.65162E-05 12040   0.783E-02
   1 F= -.71073022E+03 E0= -.71064976E+03  d E =-.160918E+00

S25, as DFT relaxed it:
P1; a 9.102, b 10.995, c 11.276, α 97.6, β 113.5, γ 100.9
Y 0.270 0.006 0.001
Y 0.727 0.990 0.995
Y 0.137 0.182 0.218
Y 0.682 0.198 0.246
Y 0.304 0.810 0.755
Y 0.101 0.463 0.402
Y 0.973 0.175 0.854
Y 0.468 0.187 0.845
Y 0.033 0.819 0.147
Y 0.971 0.765 0.432
Y 0.252 0.034 0.511
Y 0.755 0.957 0.501
Y 0.904 0.536 0.597
Y 0.699 0.516 0.160
Y 0.516 0.623 0.633
Y 0.881 0.823 0.784
Y 0.786 0.481 0.849
Y 0.648 0.219 0.580
Y 0.352 0.773 0.410
Y 0.498 0.412 0.376
Y 0.303 0.484 0.841
Y 0.018 0.233 0.568
Y 0.522 0.802 0.157
Y 0.198 0.513 0.142
Zn 0.623 0.674 0.389
Zn 0.107 0.998 0.704
Sn 0.384 0.337 0.613
Sn 0.894 0.004 0.296
Sn 0.643 0.692 0.945
Sn 0.360 0.307 0.060
Sn 0.589 0.969 0.697
Sn 0.852 0.307 0.063
Sn 0.142 0.685 0.933
Sn 0.410 0.023 0.303
Y has 8 to 15 neighbours at 2.85–4.18 Å; Zn has 7 or 9 neighbours at 2.85–3.35 Å; Sn has 9 neighbours at 3.04–3.57 Å.

The relaxation of S25 on the coarser k-mesh, printed by the script:
step   energy/eV  volume/Å³  force/(eV/Å)  pressure/GPa  cycles
   1  -710.57079    974.293         0.205         0.846      16
   2  -710.60506    993.908        0.2007        -0.268      19
   3  -710.66254    988.678        0.0626         0.027      16
   4  -710.66699    988.398        0.0289         0.064      20

VASP's OSZICAR for S25, on the final 4×3×4 k-mesh:
       N       E                     dE             d eps       ncg     rms          rms(c)
DAV:   1    -0.710949600196E+03   -0.71095E+03   -0.11567E+01 20184   0.173E+01    0.948E+00
DAV:   2    -0.710827993669E+03    0.12161E+00   -0.23498E+00 23272   0.128E+01    0.687E+00
DAV:   3    -0.710745817005E+03    0.82177E-01   -0.74417E-01 24848   0.586E+00    0.530E+00
DAV:   4    -0.710765809151E+03   -0.19992E-01   -0.28332E-01 24080   0.389E+00    0.229E+00
DAV:   5    -0.710775145659E+03   -0.93365E-02   -0.96686E-02 24232   0.243E+00    0.595E-01
DAV:   6    -0.710775068105E+03    0.77553E-04   -0.32478E-02 24704   0.149E+00    0.506E-01
DAV:   7    -0.710775613496E+03   -0.54539E-03   -0.10634E-02 24856   0.697E-01    0.202E-01
DAV:   8    -0.710775842801E+03   -0.22931E-03   -0.38985E-03 24856   0.420E-01    0.118E-01
DAV:   9    -0.710775942804E+03   -0.10000E-03   -0.14807E-03 24856   0.256E-01    0.782E-02
DAV:  10    -0.710775937422E+03    0.53811E-05   -0.64313E-04 20848   0.159E-01    0.216E-02
DAV:  11    -0.710775943007E+03   -0.55842E-05   -0.23891E-04 13104   0.108E-01    0.104E-02
DAV:  12    -0.710775956914E+03   -0.13907E-04   -0.11191E-04 12352   0.737E-02    0.763E-03
DAV:  13    -0.710775958720E+03   -0.18061E-05   -0.53090E-05 10816   0.669E-02
   1 F= -.71077596E+03 E0= -.71068580E+03  d E =-.180327E+00

S27, as DFT relaxed it:
Ima2; a 9.130, b 14.559, c 15.005, α 90.0, β 90.0, γ 90.0
Y 4a 0.000 0.000 0.014
Y 4b 0.250 0.001 0.832
Y 4b 0.250 0.997 0.209
Y 4b 0.750 0.698 0.511
Y 4b 0.250 0.713 0.508
Y 4b 0.250 0.757 0.756
Y 4b 0.250 0.254 0.257
Y 4b 0.250 0.964 0.473
Y 8c 0.534 0.872 0.375
Y 8c 0.955 0.882 0.625
Zn 4b 0.750 0.059 0.655
Sn 8c 0.999 0.351 0.363
Sn 8c 0.001 0.847 0.155
Y has 10 to 15 neighbours at 2.74–4.30 Å; Zn has 7 neighbours at 2.74–3.22 Å; Sn has 9 neighbours at 3.08–3.63 Å.

The relaxation of S27 on the coarser k-mesh, printed by the script:
step   energy/eV  volume/Å³  force/(eV/Å)  pressure/GPa  cycles
   1  -710.92212     982.83        0.1434          0.86      15
   2  -710.95348   1002.616        0.1409        -0.254      19
   3  -710.98244    997.999        0.0589         -0.04      16
   4  -710.98716    997.194        0.0176         0.053      17

VASP's OSZICAR for S27, on the final 5×3×3 k-mesh:
       N       E                     dE             d eps       ncg     rms          rms(c)
DAV:   1    -0.711137901267E+03   -0.71114E+03   -0.10895E+01 12496   0.164E+01    0.808E+00
DAV:   2    -0.711078587555E+03    0.59314E-01   -0.17396E+00 15008   0.105E+01    0.710E+00
DAV:   3    -0.711041538328E+03    0.37049E-01   -0.47253E-01 15352   0.480E+00    0.521E+00
DAV:   4    -0.711065267324E+03   -0.23729E-01   -0.24927E-01 15360   0.353E+00    0.213E+00
DAV:   5    -0.711072068080E+03   -0.68008E-02   -0.84683E-02 15360   0.208E+00    0.726E-01
DAV:   6    -0.711071382550E+03    0.68553E-03   -0.25350E-02 15360   0.123E+00    0.535E-01
DAV:   7    -0.711071487416E+03   -0.10487E-03   -0.12211E-02 15344   0.660E-01    0.243E-01
DAV:   8    -0.711071799178E+03   -0.31176E-03   -0.38016E-03 15080   0.512E-01    0.762E-02
DAV:   9    -0.711071909937E+03   -0.11076E-03   -0.14392E-03 15360   0.216E-01    0.567E-02
DAV:  10    -0.711071903629E+03    0.63076E-05   -0.59184E-04 12344   0.173E-01    0.202E-02
DAV:  11    -0.711071935175E+03   -0.31546E-04   -0.22307E-04  8616   0.927E-02    0.978E-03
DAV:  12    -0.711071936656E+03   -0.14808E-05   -0.10046E-04  7520   0.769E-02
   1 F= -.71107194E+03 E0= -.71099647E+03  d E =-.150929E+00

S29, as DFT relaxed it:
P-1; a 8.238, b 9.807, c 12.769, α 97.7, β 103.8, γ 94.8
Y 2i 0.341 0.458 0.063
Y 2i 0.806 0.891 0.392
Y 2i 0.395 0.741 0.274
Y 2i 0.949 0.403 0.111
Y 2i 0.985 0.795 0.130
Y 2i 0.498 0.168 0.956
Y 2i 0.999 0.214 0.353
Y 2i 0.061 0.610 0.389
Y 2i 0.626 0.309 0.225
Y 2i 0.233 0.103 0.138
Y 2i 0.340 0.440 0.557
Y 2i 0.516 0.159 0.436
Zn 2i 0.591 0.027 0.237
Sn 2i 0.298 0.394 0.300
Sn 2i 0.710 0.625 0.202
Sn 2i 0.182 0.940 0.375
Sn 2i 0.830 0.081 0.100
Y has 11 to 13 neighbours at 2.79–4.04 Å; Zn has 6 neighbours at 2.79–3.26 Å; Sn has 9 or 10 neighbours at 2.99–3.69 Å.

The relaxation of S29 on the coarser k-mesh, printed by the script:
step   energy/eV  volume/Å³  force/(eV/Å)  pressure/GPa  cycles
   1  -710.50934    968.511        0.1595         0.994      21
   2  -710.55977    988.007        0.1507        -0.124      19
   3  -710.59994    985.539        0.0339             0      16

VASP's OSZICAR for S29, on the final 4×4×3 k-mesh:
       N       E                     dE             d eps       ncg     rms          rms(c)
DAV:   1    -0.712058332143E+03   -0.71206E+03   -0.18259E+01 22768   0.295E+01    0.121E+01
DAV:   2    -0.712007759544E+03    0.50573E-01   -0.98391E+00 23040   0.241E+01    0.177E+01
DAV:   3    -0.710624751035E+03    0.13830E+01   -0.35266E+00 24920   0.923E+00    0.688E+00
DAV:   4    -0.710701371249E+03   -0.76620E-01   -0.44433E-01 24896   0.376E+00    0.671E+00
DAV:   5    -0.710704609036E+03   -0.32378E-02   -0.95776E-02 24960   0.209E+00    0.618E+00
DAV:   6    -0.710699364721E+03    0.52443E-02   -0.10409E-01 24928   0.207E+00    0.300E+00
DAV:   7    -0.710687590479E+03    0.11774E-01   -0.15921E-01 24000   0.188E+00    0.151E+00
DAV:   8    -0.710688757671E+03   -0.11672E-02   -0.20500E-02 24864   0.121E+00    0.100E+00
DAV:   9    -0.710688812091E+03   -0.54419E-04   -0.45709E-03 24936   0.485E-01    0.820E-01
DAV:  10    -0.710688856414E+03   -0.44323E-04   -0.21857E-03 24360   0.340E-01    0.487E-01
DAV:  11    -0.710688907832E+03   -0.51418E-04   -0.86419E-04 23448   0.226E-01    0.287E-01
DAV:  12    -0.710688954711E+03   -0.46879E-04   -0.35825E-04 16432   0.192E-01    0.827E-02
DAV:  13    -0.710688976389E+03   -0.21679E-04   -0.27578E-04 18872   0.106E-01    0.101E-01
DAV:  14    -0.710688962583E+03    0.13806E-04   -0.53161E-05 11928   0.895E-02    0.457E-02
DAV:  15    -0.710688952541E+03    0.10042E-04   -0.34269E-05 11200   0.477E-02
   1 F= -.71068895E+03 E0= -.71059998E+03  d E =-.177946E+00

S30, as DFT relaxed it:
C2; a 14.135, b 20.674, c 8.548, α 90.0, β 127.2, γ 90.0
Y 4c 0.141 0.503 0.389
Y 4c 0.992 0.786 0.235
Y 4c 0.510 0.716 0.763
Y 4c 0.754 0.747 0.271
Y 4c 0.843 0.501 0.089
Y 4c 0.853 0.916 0.360
Y 2b 0.000 0.626 0.500
Y 4c 0.349 0.586 0.829
Y 2a 0.500 0.879 0.000
Y 4c 0.750 0.746 0.733
Y 4c 0.852 0.916 0.845
Y 2a 0.000 0.628 0.000
Y 4c 0.350 0.586 0.370
Y 2b 0.500 0.881 0.500
Zn 4c 0.182 0.650 0.432
Sn 4c 0.700 0.845 0.950
Sn 4c 0.519 0.502 0.769
Sn 4c 0.799 0.652 0.049
Sn 4c 0.311 0.851 0.560
Y has 11 to 16 neighbours at 2.92–4.27 Å; Zn has 7 neighbours at 2.92–3.06 Å; Sn has 8 or 9 neighbours at 3.02–3.65 Å.

The relaxation of S30 on the coarser k-mesh, printed by the script:
step   energy/eV  volume/Å³  force/(eV/Å)  pressure/GPa  cycles
   1  -710.64873    980.733        0.1445         0.869      17
   2  -710.66871   1000.453        0.1227        -0.216      18
   3  -710.69568   1001.687        0.0883        -0.374      18
   4  -710.71408    991.067        0.0843          0.24      16
   5  -710.72516    994.901         0.016         0.008      18

VASP's OSZICAR for S30, on the final 4×4×3 k-mesh:
       N       E                     dE             d eps       ncg     rms          rms(c)
DAV:   1    -0.710893851787E+03   -0.71089E+03   -0.10486E+01 20252   0.158E+01    0.503E+00
DAV:   2    -0.710798484219E+03    0.95368E-01   -0.19159E+00 22924   0.134E+01    0.505E+00
DAV:   3    -0.710787865494E+03    0.10619E-01   -0.51719E-01 23876   0.428E+00    0.445E+00
DAV:   4    -0.710798700154E+03   -0.10835E-01   -0.12129E-01 23796   0.231E+00    0.412E+00
DAV:   5    -0.710808539540E+03   -0.98394E-02   -0.11435E-01 23812   0.188E+00    0.760E-01
DAV:   6    -0.710808823923E+03   -0.28438E-03   -0.30592E-02 23172   0.153E+00    0.380E-01
DAV:   7    -0.710809369388E+03   -0.54547E-03   -0.94012E-03 23900   0.601E-01    0.248E-01
DAV:   8    -0.710809541253E+03   -0.17187E-03   -0.37923E-03 23900   0.408E-01    0.111E-01
DAV:   9    -0.710809637532E+03   -0.96279E-04   -0.16973E-03 23036   0.232E-01    0.526E-02
DAV:  10    -0.710809693883E+03   -0.56350E-04   -0.65294E-04 18596   0.193E-01    0.359E-02
DAV:  11    -0.710809697379E+03   -0.34966E-05   -0.29475E-04 13220   0.942E-02    0.155E-02
DAV:  12    -0.710809689230E+03    0.81496E-05   -0.13738E-04 11628   0.879E-02    0.642E-03
DAV:  13    -0.710809699083E+03   -0.98535E-05   -0.65746E-05 10244   0.621E-02
   1 F= -.71080970E+03 E0= -.71073339E+03  d E =-.152616E+00

Y2Zn, as DFT relaxed it:
Pnma; a 6.830, b 4.996, c 9.002, α 90.0, β 90.0, γ 90.0
Y 4c 0.335 0.750 0.579
Y 4c 0.015 0.250 0.689
Zn 4c 0.767 0.750 0.599
Y has 11 or 12 neighbours at 2.94–3.65 Å; Zn has 7 neighbours at 2.94–3.13 Å.

The relaxation of Y2Zn on the coarser k-mesh, printed by the script:
step   energy/eV  volume/Å³  force/(eV/Å)  pressure/GPa  cycles
   1   -197.8917     310.32        0.0577        -0.519      10
   2  -197.89098    304.154        0.0593           0.6      13
   3  -197.90296    307.263         0.023         0.056      14
   4  -197.90334      307.2        0.0056         0.053      15

VASP's OSZICAR for Y2Zn, on the final 7×5×4 k-mesh:
       N       E                     dE             d eps       ncg     rms          rms(c)
DAV:   1    -0.198111280744E+03   -0.19811E+03   -0.49021E+00 10304   0.198E+01    0.363E+00
DAV:   2    -0.197929313271E+03    0.18197E+00   -0.18619E+00 10944   0.161E+01    0.377E+00
DAV:   3    -0.197915024905E+03    0.14288E-01   -0.10256E-01 10216   0.408E+00    0.295E+00
DAV:   4    -0.197915369126E+03   -0.34422E-03   -0.48603E-02  8960   0.146E+00    0.533E-01
DAV:   5    -0.197914241182E+03    0.11279E-02   -0.73157E-03 10752   0.468E-01    0.277E-01
DAV:   6    -0.197914247073E+03   -0.58912E-05   -0.42688E-04 11296   0.129E-01    0.383E-02
DAV:   7    -0.197914235142E+03    0.11932E-04   -0.52058E-05  9096   0.388E-02    0.121E-02
DAV:   8    -0.197914228305E+03    0.68362E-05   -0.31304E-06  4848   0.151E-02    0.843E-03
DAV:   9    -0.197914221936E+03    0.63694E-05   -0.24034E-06  4656   0.237E-02    0.419E-03
DAV:  10    -0.197914222106E+03   -0.16939E-06   -0.13696E-06  4584   0.166E-02
   1 F= -.19791422E+03 E0= -.19790454E+03  d E =-.193580E-01
